# Tests for magnetic moments: NaZn2AsSe

The nominal charges in NaZn2AsSe are Na +1, Zn +2, As -3 and Se -2.

Our DFT code, spin-polarised r²SCAN, polymorph F2-1, seeded moments: parallel (some lines and columns)
Crystal: 30 atoms, lattice volume = 633.648 Å³
Starting moments: Σ|m| = 30 μB on 30 of 30 sites
SCF iter   1: F=-110899.852557 eV  dr2=2.87e1  M=0.000 μB ∫|m|=1.394 μB
SCF iter   2: F=-110910.858579 eV  dr2=1.11e1  M=0.000 μB ∫|m|=0.984 μB
SCF iter   9: F=-110915.986677 eV  dr2=3.74e-4  M=0.000 μB ∫|m|=0.029 μB
SCF iter  16: F=-110915.986752 eV  dr2=2.03e-9  M=0.000 μB ∫|m|=0.000 μB
SCF converged after 16 iterations
Magnetization: 0.0000 μB (192.0000 up, 192.0000 down)
Absolute magnetization: 0.0001 μB (∫|ρ↑−ρ↓|, with the PAW one-centre terms)
E sigma→0 (E₀):  -110915.986752 eV

Our DFT code, spin-polarised r²SCAN, polymorph F2-1, seeded moments: opposed 1 (some lines and columns)
Crystal: 30 atoms, lattice volume = 633.648 Å³
Starting moments: Σ|m| = 30 μB on 30 of 30 sites
SCF iter   1: F=-110899.744280 eV  dr2=2.86e1  M=0.000 μB ∫|m|=2.036 μB
SCF iter   2: F=-110910.749152 eV  dr2=1.11e1  M=0.000 μB ∫|m|=1.646 μB
SCF iter   9: F=-110915.986208 eV  dr2=1.81e-4  M=0.000 μB ∫|m|=0.109 μB
SCF iter  17: F=-110915.986752 eV  dr2=4.07e-10  M=0.000 μB ∫|m|=0.000 μB
SCF converged after 17 iterations
Magnetization: 0.0000 μB (192.0000 up, 192.0000 down)
Absolute magnetization: 0.0001 μB (∫|ρ↑−ρ↓|, with the PAW one-centre terms)
E sigma→0 (E₀):  -110915.986752 eV

Our DFT code, spin-polarised r²SCAN, polymorph F2-1, seeded moments: opposed 2 (some lines and columns)
Crystal: 30 atoms, lattice volume = 633.648 Å³
Starting moments: Σ|m| = 30 μB on 30 of 30 sites
SCF iter   1: F=-110899.748842 eV  dr2=2.87e1  M=0.000 μB ∫|m|=1.870 μB
SCF iter   2: F=-110910.767440 eV  dr2=1.11e1  M=0.000 μB ∫|m|=1.450 μB
SCF iter   9: F=-110915.986325 eV  dr2=1.82e-4  M=0.000 μB ∫|m|=0.088 μB
SCF iter  17: F=-110915.986752 eV  dr2=3.84e-10  M=0.000 μB ∫|m|=0.000 μB
SCF converged after 17 iterations
Magnetization: 0.0000 μB (192.0000 up, 192.0000 down)
Absolute magnetization: 0.0001 μB (∫|ρ↑−ρ↓|, with the PAW one-centre terms)
E sigma→0 (E₀):  -110915.986752 eV

Our DFT code, spin-polarised r²SCAN, polymorph F2-1 (state F2-1, run again), seeded moments: parallel (some lines and columns)
Crystal: 30 atoms, lattice volume = 633.648 Å³
Starting moments: Σ|m| = 30 μB on 30 of 30 sites
SCF iter   1: F=-110899.852558 eV  dr2=2.87e1  M=0.000 μB ∫|m|=1.394 μB
SCF iter   2: F=-110910.858582 eV  dr2=1.11e1  M=0.000 μB ∫|m|=0.984 μB
SCF iter   9: F=-110915.986675 eV  dr2=3.74e-4  M=0.000 μB ∫|m|=0.029 μB
SCF iter  16: F=-110915.986752 eV  dr2=2.03e-9  M=0.000 μB ∫|m|=0.000 μB
SCF converged after 16 iterations
Magnetization: 0.0000 μB (192.0000 up, 192.0000 down)
Absolute magnetization: 0.0001 μB (∫|ρ↑−ρ↓|, with the PAW one-centre terms)
E sigma→0 (E₀):  -110915.986752 eV

Our DFT code, spin-polarised r²SCAN, polymorph F2-1 (state F2-1, run again), seeded moments: opposed 1 (some lines and columns)
Crystal: 30 atoms, lattice volume = 633.648 Å³
Starting moments: Σ|m| = 30 μB on 30 of 30 sites
SCF iter   1: F=-110899.744280 eV  dr2=2.86e1  M=0.000 μB ∫|m|=2.036 μB
SCF iter   2: F=-110910.749152 eV  dr2=1.11e1  M=0.000 μB ∫|m|=1.646 μB
SCF iter   9: F=-110915.986208 eV  dr2=1.81e-4  M=0.000 μB ∫|m|=0.109 μB
SCF iter  17: F=-110915.986752 eV  dr2=4.07e-10  M=0.000 μB ∫|m|=0.000 μB
SCF converged after 17 iterations
Magnetization: 0.0000 μB (192.0000 up, 192.0000 down)
Absolute magnetization: 0.0001 μB (∫|ρ↑−ρ↓|, with the PAW one-centre terms)
E sigma→0 (E₀):  -110915.986752 eV

Our DFT code, spin-polarised r²SCAN, polymorph F2-1 (state F2-1, run again), seeded moments: opposed 2 (some lines and columns)
Crystal: 30 atoms, lattice volume = 633.648 Å³
Starting moments: Σ|m| = 30 μB on 30 of 30 sites
SCF iter   1: F=-110899.748842 eV  dr2=2.87e1  M=0.000 μB ∫|m|=1.870 μB
SCF iter   2: F=-110910.767440 eV  dr2=1.11e1  M=0.000 μB ∫|m|=1.450 μB
SCF iter   9: F=-110915.986325 eV  dr2=1.82e-4  M=0.000 μB ∫|m|=0.088 μB
SCF iter  17: F=-110915.986752 eV  dr2=3.84e-10  M=0.000 μB ∫|m|=0.000 μB
SCF converged after 17 iterations
Magnetization: 0.0000 μB (192.0000 up, 192.0000 down)
Absolute magnetization: 0.0001 μB (∫|ρ↑−ρ↓|, with the PAW one-centre terms)
E sigma→0 (E₀):  -110915.986752 eV

Our DFT code, spin-polarised r²SCAN, polymorph F2-2, seeded moments: parallel (some lines and columns)
Crystal: 30 atoms, lattice volume = 635.513 Å³
Starting moments: Σ|m| = 30 μB on 30 of 30 sites
SCF iter   1: F=-110899.847756 eV  dr2=2.92e1  M=0.000 μB ∫|m|=1.395 μB
SCF iter   2: F=-110910.538942 eV  dr2=1.17e1  M=0.000 μB ∫|m|=0.986 μB
SCF iter   9: F=-110915.994527 eV  dr2=4.53e-4  M=0.000 μB ∫|m|=0.030 μB
SCF iter  17: F=-110915.994629 eV  dr2=6.64e-10  M=0.000 μB ∫|m|=0.000 μB
SCF converged after 17 iterations
Magnetization: 0.0000 μB (192.0000 up, 192.0000 down)
Absolute magnetization: 0.0000 μB (∫|ρ↑−ρ↓|, with the PAW one-centre terms)
E sigma→0 (E₀):  -110915.994629 eV

Our DFT code, spin-polarised r²SCAN, polymorph F2-2, seeded moments: opposed 1 (some lines and columns)
Crystal: 30 atoms, lattice volume = 635.513 Å³
Starting moments: Σ|m| = 30 μB on 30 of 30 sites
SCF iter   1: F=-110899.719073 eV  dr2=2.92e1  M=0.000 μB ∫|m|=1.992 μB
SCF iter   2: F=-110910.429773 eV  dr2=1.17e1  M=0.000 μB ∫|m|=1.594 μB
SCF iter   9: F=-110915.994073 eV  dr2=2.56e-4  M=0.000 μB ∫|m|=0.103 μB
SCF iter  17: F=-110915.994629 eV  dr2=4.49e-10  M=0.000 μB ∫|m|=0.000 μB
SCF converged after 17 iterations
Magnetization: 0.0000 μB (192.0000 up, 192.0000 down)
Absolute magnetization: 0.0001 μB (∫|ρ↑−ρ↓|, with the PAW one-centre terms)
E sigma→0 (E₀):  -110915.994629 eV

Our DFT code, spin-polarised r²SCAN, polymorph F2-2, seeded moments: opposed 2 (some lines and columns)
Crystal: 30 atoms, lattice volume = 635.513 Å³
Starting moments: Σ|m| = 30 μB on 30 of 30 sites
SCF iter   1: F=-110899.751045 eV  dr2=2.92e1  M=-0.000 μB ∫|m|=1.834 μB
SCF iter   2: F=-110910.448315 eV  dr2=1.17e1  M=0.000 μB ∫|m|=1.443 μB
SCF iter   9: F=-110915.994134 eV  dr2=2.60e-4  M=0.000 μB ∫|m|=0.092 μB
SCF iter  17: F=-110915.994629 eV  dr2=4.26e-10  M=0.000 μB ∫|m|=0.000 μB
SCF converged after 17 iterations
Magnetization: 0.0000 μB (192.0000 up, 192.0000 down)
Absolute magnetization: 0.0001 μB (∫|ρ↑−ρ↓|, with the PAW one-centre terms)
E sigma→0 (E₀):  -110915.994629 eV

Our DFT code, spin-polarised r²SCAN, polymorph F3-6, seeded moments: parallel (some lines and columns)
Crystal: 20 atoms, lattice volume = 422.410 Å³
Starting moments: Σ|m| = 20 μB on 20 of 20 sites
SCF iter   1: F=-73933.791114 eV  dr2=1.85e1  M=0.000 μB ∫|m|=0.933 μB
SCF iter   2: F=-73940.672518 eV  dr2=7.25e0  M=0.000 μB ∫|m|=0.660 μB
SCF iter   9: F=-73943.987804 eV  dr2=2.20e-4  M=0.000 μB ∫|m|=0.019 μB
SCF iter  16: F=-73943.987866 eV  dr2=8.75e-10  M=0.000 μB ∫|m|=0.000 μB
SCF converged after 16 iterations
Magnetization: 0.0000 μB (128.0000 up, 128.0000 down)
Absolute magnetization: 0.0000 μB (∫|ρ↑−ρ↓|, with the PAW one-centre terms)
E sigma→0 (E₀):  -73943.987866 eV

Our DFT code, spin-polarised r²SCAN, polymorph F3-6, seeded moments: opposed 1 (some lines and columns)
Crystal: 20 atoms, lattice volume = 422.410 Å³
Starting moments: Σ|m| = 20 μB on 20 of 20 sites
SCF iter   1: F=-73933.714297 eV  dr2=1.84e1  M=0.000 μB ∫|m|=1.390 μB
SCF iter   2: F=-73940.602692 eV  dr2=7.26e0  M=0.000 μB ∫|m|=1.120 μB
SCF iter   9: F=-73943.987495 eV  dr2=1.12e-4  M=0.000 μB ∫|m|=0.075 μB
SCF iter  17: F=-73943.987866 eV  dr2=2.22e-10  M=0.000 μB ∫|m|=0.000 μB
SCF converged after 17 iterations
Magnetization: 0.0000 μB (128.0000 up, 128.0000 down)
Absolute magnetization: 0.0000 μB (∫|ρ↑−ρ↓|, with the PAW one-centre terms)
E sigma→0 (E₀):  -73943.987866 eV

Our DFT code, spin-polarised r²SCAN, polymorph F3-6, seeded moments: opposed 2 (some lines and columns)
Crystal: 20 atoms, lattice volume = 422.410 Å³
Starting moments: Σ|m| = 20 μB on 20 of 20 sites
SCF iter   1: F=-73933.686303 eV  dr2=1.85e1  M=0.000 μB ∫|m|=1.308 μB
SCF iter   2: F=-73940.612869 eV  dr2=7.26e0  M=0.000 μB ∫|m|=1.033 μB
SCF iter   9: F=-73943.987543 eV  dr2=1.09e-4  M=0.000 μB ∫|m|=0.065 μB
SCF iter  17: F=-73943.987866 eV  dr2=2.10e-10  M=0.000 μB ∫|m|=0.000 μB
SCF converged after 17 iterations
Magnetization: 0.0000 μB (128.0000 up, 128.0000 down)
Absolute magnetization: 0.0000 μB (∫|ρ↑−ρ↓|, with the PAW one-centre terms)
E sigma→0 (E₀):  -73943.987866 eV

Our DFT code, spin-polarised r²SCAN, polymorph F3 (state F3-1), seeded moments: parallel (some lines and columns)
Crystal: 60 atoms, lattice volume = 1265.014 Å³
Starting moments: Σ|m| = 60 μB on 60 of 60 sites
SCF iter   1: F=-221801.228028 eV  dr2=5.78e1  M=0.001 μB ∫|m|=2.805 μB
SCF iter   2: F=-221821.605060 eV  dr2=2.38e1  M=0.000 μB ∫|m|=1.979 μB
SCF iter   9: F=-221832.731628 eV  dr2=8.61e-4  M=0.000 μB ∫|m|=0.061 μB
SCF iter  17: F=-221832.731885 eV  dr2=1.09e-9  M=0.000 μB ∫|m|=0.000 μB
SCF converged after 17 iterations
Magnetization: 0.0000 μB (384.0000 up, 384.0000 down)
Absolute magnetization: 0.0001 μB (∫|ρ↑−ρ↓|, with the PAW one-centre terms)
E sigma→0 (E₀):  -221832.731885 eV

Our DFT code, spin-polarised r²SCAN, polymorph F3 (state F3-1), seeded moments: opposed 1 (some lines and columns)
Crystal: 60 atoms, lattice volume = 1265.014 Å³
Starting moments: Σ|m| = 60 μB on 60 of 60 sites
SCF iter   1: F=-221800.923811 eV  dr2=5.77e1  M=0.000 μB ∫|m|=4.064 μB
SCF iter   2: F=-221821.374577 eV  dr2=2.38e1  M=0.000 μB ∫|m|=3.277 μB
SCF iter   9: F=-221832.730753 eV  dr2=5.26e-4  M=0.000 μB ∫|m|=0.204 μB
SCF iter  17: F=-221832.731885 eV  dr2=7.86e-10  M=0.000 μB ∫|m|=0.000 μB
SCF converged after 17 iterations
Magnetization: 0.0000 μB (384.0000 up, 384.0000 down)
Absolute magnetization: 0.0001 μB (∫|ρ↑−ρ↓|, with the PAW one-centre terms)
E sigma→0 (E₀):  -221832.731885 eV

Our DFT code, spin-polarised r²SCAN, polymorph F3 (state F3-1), seeded moments: opposed 2 (some lines and columns)
Crystal: 60 atoms, lattice volume = 1265.014 Å³
Starting moments: Σ|m| = 60 μB on 60 of 60 sites
SCF iter   1: F=-221800.909969 eV  dr2=5.78e1  M=0.000 μB ∫|m|=3.910 μB
SCF iter   2: F=-221821.383496 eV  dr2=2.38e1  M=0.000 μB ∫|m|=3.105 μB
SCF iter   9: F=-221832.730836 eV  dr2=5.20e-4  M=0.000 μB ∫|m|=0.190 μB
SCF iter  17: F=-221832.731885 eV  dr2=7.83e-10  M=0.000 μB ∫|m|=0.000 μB
SCF converged after 17 iterations
Magnetization: 0.0000 μB (384.0000 up, 384.0000 down)
Absolute magnetization: 0.0001 μB (∫|ρ↑−ρ↓|, with the PAW one-centre terms)
E sigma→0 (E₀):  -221832.731885 eV

Our DFT code, spin-polarised r²SCAN, polymorph S233, seeded moments: parallel (some lines and columns)
Crystal: 10 atoms, lattice volume = 211.848 Å³
Starting moments: Σ|m| = 10 μB on 10 of 10 sites
SCF iter   1: F=-36965.688288 eV  dr2=1.15e1  M=0.109 μB ∫|m|=0.472 μB
SCF iter   2: F=-36969.603561 eV  dr2=4.90e0  M=0.000 μB ∫|m|=0.332 μB
SCF iter   9: F=-36971.970474 eV  dr2=8.16e-5  M=0.000 μB ∫|m|=0.008 μB
SCF iter  16: F=-36971.970510 eV  dr2=4.98e-10  M=0.000 μB ∫|m|=0.000 μB
SCF converged after 16 iterations
Magnetization: 0.0000 μB (64.0000 up, 64.0000 down)
Absolute magnetization: 0.0000 μB (∫|ρ↑−ρ↓|, with the PAW one-centre terms)
E sigma→0 (E₀):  -36971.970510 eV

Our DFT code, spin-polarised r²SCAN, polymorph S233, seeded moments: opposed 1 (some lines and columns)
Crystal: 10 atoms, lattice volume = 211.848 Å³
Starting moments: Σ|m| = 10 μB on 10 of 10 sites
SCF iter   1: F=-36965.998514 eV  dr2=1.11e1  M=0.000 μB ∫|m|=0.747 μB
SCF iter   2: F=-36969.515523 eV  dr2=4.98e0  M=0.000 μB ∫|m|=0.613 μB
SCF iter   9: F=-36971.970237 eV  dr2=5.50e-5  M=0.000 μB ∫|m|=0.043 μB
SCF iter  17: F=-36971.970510 eV  dr2=1.64e-10  M=0.000 μB ∫|m|=0.000 μB
SCF converged after 17 iterations
Magnetization: 0.0000 μB (64.0000 up, 64.0000 down)
Absolute magnetization: 0.0000 μB (∫|ρ↑−ρ↓|, with the PAW one-centre terms)
E sigma→0 (E₀):  -36971.970510 eV

Our DFT code, spin-polarised r²SCAN, polymorph S233, seeded moments: opposed 2 (some lines and columns)
Crystal: 10 atoms, lattice volume = 211.848 Å³
Starting moments: Σ|m| = 10 μB on 10 of 10 sites
SCF iter   1: F=-36966.004875 eV  dr2=1.12e1  M=0.000 μB ∫|m|=0.605 μB
SCF iter   2: F=-36969.531454 eV  dr2=4.97e0  M=0.000 μB ∫|m|=0.477 μB
SCF iter   9: F=-36971.970300 eV  dr2=5.47e-5  M=0.000 μB ∫|m|=0.032 μB
SCF iter  17: F=-36971.970510 eV  dr2=1.39e-10  M=0.000 μB ∫|m|=0.000 μB
SCF converged after 17 iterations
Magnetization: 0.0000 μB (64.0000 up, 64.0000 down)
Absolute magnetization: 0.0000 μB (∫|ρ↑−ρ↓|, with the PAW one-centre terms)
E sigma→0 (E₀):  -36971.970510 eV

Our DFT code, spin-polarised r²SCAN, polymorph S306, seeded moments: parallel (some lines and columns)
Crystal: 15 atoms, lattice volume = 318.199 Å³
Starting moments: Σ|m| = 15 μB on 15 of 15 sites
SCF iter   1: F=-55447.090420 eV  dr2=1.91e1  M=0.250 μB ∫|m|=0.757 μB
SCF iter   2: F=-55453.964268 eV  dr2=7.94e0  M=0.000 μB ∫|m|=0.499 μB
SCF iter   9: F=-55457.927666 eV  dr2=2.12e-4  M=0.000 μB ∫|m|=0.014 μB
SCF iter  16: F=-55457.927729 eV  dr2=1.05e-9  M=0.000 μB ∫|m|=0.000 μB
SCF converged after 16 iterations
Magnetization: 0.0000 μB (96.0000 up, 96.0000 down)
Absolute magnetization: 0.0000 μB (∫|ρ↑−ρ↓|, with the PAW one-centre terms)
E sigma→0 (E₀):  -55457.927729 eV

Our DFT code, spin-polarised r²SCAN, polymorph S306, seeded moments: opposed 1 (some lines and columns)
Crystal: 15 atoms, lattice volume = 318.199 Å³
Starting moments: Σ|m| = 15 μB on 15 of 15 sites
SCF iter   1: F=-55447.149160 eV  dr2=1.89e1  M=-0.096 μB ∫|m|=1.115 μB
SCF iter   2: F=-55453.902569 eV  dr2=7.96e0  M=0.000 μB ∫|m|=0.822 μB
SCF iter   9: F=-55457.927429 eV  dr2=1.72e-4  M=0.000 μB ∫|m|=0.052 μB
SCF iter  17: F=-55457.927729 eV  dr2=3.34e-10  M=0.000 μB ∫|m|=0.000 μB
SCF converged after 17 iterations
Magnetization: 0.0000 μB (96.0000 up, 96.0000 down)
Absolute magnetization: 0.0000 μB (∫|ρ↑−ρ↓|, with the PAW one-centre terms)
E sigma→0 (E₀):  -55457.927729 eV

Our DFT code, spin-polarised r²SCAN, polymorph S306, seeded moments: opposed 2 (some lines and columns)
Crystal: 15 atoms, lattice volume = 318.199 Å³
Starting moments: Σ|m| = 15 μB on 15 of 15 sites
SCF iter   1: F=-55447.320440 eV  dr2=1.88e1  M=0.065 μB ∫|m|=1.056 μB
SCF iter   2: F=-55452.878015 eV  dr2=9.61e0  M=0.000 μB ∫|m|=0.787 μB
SCF iter  10: F=-55457.927672 eV  dr2=5.32e-5  M=0.000 μB ∫|m|=0.024 μB
SCF iter  18: F=-55457.927729 eV  dr2=9.07e-11  M=0.000 μB ∫|m|=0.000 μB
SCF converged after 18 iterations
Magnetization: 0.0000 μB (96.0000 up, 96.0000 down)
Absolute magnetization: 0.0000 μB (∫|ρ↑−ρ↓|, with the PAW one-centre terms)
E sigma→0 (E₀):  -55457.927729 eV
